# The defects' optical transitions: BeXe5Cl12, polymorph S42

The nominal charges in BeXe5Cl12 are Be +2, Xe +2 and Cl -1.

Light moves an electron faster than the atoms can follow. So a defect absorbs at its level's distance from a band plus the energy by which its new charge then relaxes, and emits at that distance less the relaxation of its old one. Each of those relaxation energies needs one charge calculated with the atoms where the other charge had left them.

The supercell of 72 atoms, the settings of VASP's r²SCAN+rVV10, the formation energy and the crystal's chemical potentials are those of the native point defects. There the perfect cell's energy was −789.8732 eV, and HSE06's band edges gave E_v = −3.615 eV and a gap of 4.18 eV.

The nominal charges, +2 for Be, +2 for Xe and −1 for Cl, balance the formula and choose the charges and dopants that are tried. They needn't be the ions' real ones. Here they aren't: there is free, neutral Xe, with no neighbour within 4.1 Å. So a count of extra electrons or holes, or the name of donor or acceptor, is only formal, and a defect's natural charge may be missing.

In such a cell the atoms screen the old charge q′, and only the electrons screen the new one, q. A unit charge's images cost 0.5386 eV with the electronic permittivity (as DFT gave it for the dielectric response, with principal values of 2.35, 2.58 and 2.82) and 0.4485 eV with the static one, so the relaxed atoms hold a charge p = −q′(1 − 0.4485/0.5386). After Gake, Kumagai, Freysoldt and Oba, the correction is then the old charge's own, less 0.5386(q′ + p)², plus 0.5386(q + p)², less (q + p)C + (q − q′)C′. C is the constant by which the sudden change of potential at the far atoms differs from a point charge's, and C′ is the old charge's such constant, from its table. That point charge is put on the atom with the largest share of the orbital, if that is over a quarter, and otherwise on the defect. A transition's error bar has those two constants' scatter and the two states' change with k. Levels in the gap were taken with common defects first. The list needn't be complete, and some of its defects may be rare.

## The Cl-on-Xe antisite (0/−1)

Among the native defects, the two relaxed states gave these values.

| State | E_defect − E_perfect (eV) | Far atoms' constant (V) | E_corr (eV) | E_f against the pure elements, at E_F = 0 (eV) |
|---|---|---|---|---|
| Cl-on-Xe antisite at 0 | 18.518 | 0.000 | 0.000 | 0.94 |
| Cl-on-Xe antisite at −1 | 15.971 | −0.148 | 0.301 | 2.31 |

At charge 0, with the atoms of charge −1, VASP ended with these iterations and levels, in eV.

```
       N       E                     dE             d eps       ncg     rms          rms(c)
...
DAV:  14    -0.771144473751E+03    0.13074E-01   -0.56230E-02  1536   0.411E-01    0.751E-01
DAV:  15    -0.771148598313E+03   -0.41246E-02   -0.18051E-02  1416   0.219E-01    0.411E-01
DAV:  16    -0.771149253238E+03   -0.65492E-03   -0.44707E-03  1520   0.157E-01    0.215E-01
DAV:  17    -0.771148986022E+03    0.26722E-03   -0.20720E-03  1208   0.114E-01    0.171E-01
DAV:  18    -0.771148710125E+03    0.27590E-03   -0.11196E-03  1120   0.937E-02    0.119E-01
DAV:  19    -0.771148638391E+03    0.71734E-04   -0.27943E-04   664   0.776E-02
   1 F= -.77114864E+03 E0= -.77114548E+03  d E =-.631582E-02  mag=     1.0000

  free  energy   TOTEN  =      -771.14863839 eV
  energy  without entropy=     -771.14232258  energy(sigma->0) =     -771.14548048

 spin component 1
 k-point     1 :       0.2300   -0.2300   -0.2500
  band No.  band energies     occupation
    247      -3.1229      1.00000
    248      -3.1112      1.00000
    249      -3.0980      1.00000
    250      -3.0886      1.00000
    251      -3.0781      1.00000
    252      -3.0601      1.00000
    253      -0.7438      0.00000
    254       0.0051      0.00000
    255       0.0478      0.00000
    256       0.0749      0.00000
    257       0.0835      0.00000
    258       0.0943      0.00000
 spin component 2
 k-point     1 :       0.2300   -0.2300   -0.2500
  band No.  band energies     occupation
    246      -3.1056      1.00000
    247      -3.0886      1.00000
    248      -3.0833      1.00000
    249      -3.0618      0.99953
    250      -3.0459      0.98556
    251      -3.0319      0.88382
    252      -2.9992      0.13108
    253      -0.6768      0.00000
    254       0.0119      0.00000
    255       0.0562      0.00000
    256       0.0693      0.00000
    257       0.0899      0.00000
```

This single point took 4 min of wall time on 16 CPU cores. Its potentials at the atoms were these, and are compared with those of the old charge's relaxed cell. Its atoms are Be 1 to 4, Cl 5 to 53 and Xe 54 to 72.

```
       1 -42.3668       2 -42.3532       3 -42.3285       4 -42.3332       5-100.5034
       6-100.4949       7-100.4786       8-100.5509       9-101.5692      10-101.3288
      11-101.4643      12-101.3441      13-101.1875      14-101.2567      15-101.1494
      16-101.4177      17-101.2762      18-101.1289      19-101.4137      20-101.1722
      21-101.2682      22-101.2311      23-101.1433      24-101.2012      25-101.3169
      26-101.6482      27-101.2372      28-101.2638      29-100.4198      30-100.4699
      31-100.5067      32-100.4933      33-100.4649      34-101.4207      35-100.8897
      36-101.4169      37-101.4286      38-101.1916      39-101.2608      40-101.2119
      41-101.4315      42-100.6423      43-101.1407      44-101.3917      45-101.1582
      46-101.2237      47-101.2223      48-101.2292      49-101.1366      50-101.3988
      51-101.4587      52-101.2594      53-101.2773      54   2.4814      55   2.5980
      56   2.3845      57   2.4389      58   2.5996      59   2.4045      60   2.4586
      61   2.6349      62   2.2636      63   2.4762      64   2.6062      65   2.2625
      66   2.2838      67   2.3745      68   2.5558      69   2.4006      70   2.4503
      71   2.6222      72   2.3382
```

Here p = 0.167, and C = 0.143 V with a scatter of 0.124 V, so the correction is 0.301 − 0.5386 × (−0.833)² + 0.5386 × (0.167)² − (0.167)(0.143) − (+1)(−0.148) = +0.066 eV. Charge 0 then relaxes by (−771.1455 + (0.066)) − (−771.3556 + (0.000)) = 0.28 eV. At these atoms the hole is spread widely enough to count as a band's, so the defect's own relaxation energy may be larger than this.

At charge −1, with the atoms of charge 0, VASP ended with these iterations and levels, in eV.

```
       N       E                     dE             d eps       ncg     rms          rms(c)
...
DAV:   2    -0.773463272747E+03    0.84390E-01   -0.10730E+00   904   0.226E+00    0.415E+00
DAV:   3    -0.773434387393E+03    0.28885E-01   -0.24915E-01   872   0.119E+00    0.158E+00
DAV:   4    -0.773437496840E+03   -0.31094E-02   -0.41766E-02   912   0.440E-01    0.467E-01
DAV:   5    -0.773436841143E+03    0.65570E-03   -0.78100E-03   952   0.259E-01    0.151E-01
DAV:   6    -0.773436686326E+03    0.15482E-03   -0.18530E-03   584   0.999E-02    0.719E-02
DAV:   7    -0.773436569535E+03    0.11679E-03   -0.44718E-04   312   0.838E-02
   1 F= -.77343657E+03 E0= -.77343657E+03  d E =-.653279E-22

  free  energy   TOTEN  =      -773.43656953 eV
  energy  without entropy=     -773.43656953  energy(sigma->0) =     -773.43656953

 k-point     1 :       0.2300   -0.2300   -0.2500
  band No.  band energies     occupation
    247      -2.7361      2.00000
    248      -2.6748      2.00000
    249      -2.4227      2.00000
    250      -2.2099      2.00000
    251      -1.5675      2.00000
    252      -1.3085      2.00000
    253      -0.2672      0.00000
    254      -0.2351      0.00000
    255      -0.0980      0.00000
    256      -0.0317      0.00000
    257       0.0217      0.00000
    258       0.1177      0.00000
```

This single point took 2 min of wall time on 16 CPU cores. Its potentials at the atoms were these, and are compared with those of the old charge's relaxed cell. Its atoms are Be 1 to 4, Cl 5 to 53 and Xe 54 to 72.

```
       1 -42.4396       2 -42.4356       3 -42.4173       4 -42.4120       5-100.5951
       6-100.6555       7-100.5510       8-100.5334       9-101.0544      10-101.0176
      11-101.8255      12-101.8608      13-101.4346      14-101.2041      15-101.4868
      16-101.0078      17-100.9734      18-101.4409      19-101.1809      20-101.4205
      21-101.2848      22-101.3312      23-101.0013      24-100.7421      25-100.9741
      26-101.2112      27-101.4641      28-101.4904      29 -98.7540      30-100.5704
      31-100.6501      32-100.5253      33-100.4705      34-100.7096      35-100.3764
      36-101.7944      37-101.8336      38-101.4433      39-101.2357      40-101.4848
      41 -99.5179      42 -98.2833      43-101.4190      44-101.1249      45-101.3989
      46-101.2431      47-101.1564      48-100.8784      49-100.9204      50-100.9235
      51-101.1887      52-101.4744      53-101.4906      54   2.1978      55   2.5720
      56   2.3443      57   2.2461      58   2.7342      59   2.2020      60   2.2068
      61   2.3360      62   2.1393      63   2.1868      64   2.6784      65   2.4348
      66   2.2405      67   2.1952      68   2.6584      69   2.2450      70   2.2806
      71   2.3376      72   2.1610
```

Here p = 0.000, and C = −0.058 V with a scatter of 0.109 V, so the correction is 0.000 − 0.5386 × (0.000)² + 0.5386 × (−1.000)² − (−1.000)(−0.058) − (−1)(0.000) = +0.481 eV. Charge −1 then relaxes by (−773.4366 + (0.481)) − (−773.9020 + (0.301)) = 0.65 eV.

The level is the difference of the two formation energies, 2.31 − (0.94) = 1.37 eV above the valence band. No band shape: the two structures differ by up to 1.0 Å, by a rebuilding or a change of site, so absorption and emission needn't belong to one cycle. A carrier spread out at the other charge's atoms, so the marked energies may be only bounds, with no band shape.

| The carrier comes from or goes to the | Zero-phonon line (eV) | Absorption (eV) | Emission (eV) | Width at 300 K (eV) |
|---|---|---|---|---|
| conduction band | 4.18 − 1.37 = 2.81 | 2.81 + 0.28 = 3.08 ± 0.17 or more | 2.81 − 0.65 = 2.16 ± 0.11 |  |
| valence band | 1.37 | 1.37 + 0.65 = 2.01 ± 0.11 | 1.37 − 0.28 = 1.09 ± 0.17 or less |  |

## The Xe-on-Cl antisite (0/−1)

Among the native defects, the two relaxed states gave these values.

| State | E_defect − E_perfect (eV) | Far atoms' constant (V) | E_corr (eV) | E_f against the pure elements, at E_F = 0 (eV) |
|---|---|---|---|---|
| Xe-on-Cl antisite at 0 | −16.479 | 0.000 | 0.000 | 1.10 |
| Xe-on-Cl antisite at −1 | −18.923 | −0.020 | 0.429 | 2.70 |

At charge 0, with the atoms of charge −1, VASP ended with these iterations and levels, in eV.

```
       N       E                     dE             d eps       ncg     rms          rms(c)
...
DAV:  13    -0.806135850380E+03   -0.38913E-02   -0.33016E-02  1624   0.372E-01    0.623E-01
DAV:  14    -0.806135513286E+03    0.33709E-03   -0.17143E-02  1552   0.227E-01    0.454E-01
DAV:  15    -0.806135172508E+03    0.34078E-03   -0.46218E-03  1344   0.166E-01    0.266E-01
DAV:  16    -0.806136028648E+03   -0.85614E-03   -0.72483E-03  1592   0.151E-01    0.408E-01
DAV:  17    -0.806135022044E+03    0.10066E-02   -0.17589E-03  1264   0.986E-02    0.237E-01
DAV:  18    -0.806135015655E+03    0.63889E-05   -0.84643E-04   760   0.629E-02
   1 F= -.80613502E+03 E0= -.80613223E+03  d E =-.557974E-02  mag=     1.0000

  free  energy   TOTEN  =      -806.13501565 eV
  energy  without entropy=     -806.12943591  energy(sigma->0) =     -806.13222578

 spin component 1
 k-point     1 :       0.2300   -0.2300   -0.2500
  band No.  band energies     occupation
    248      -3.1526      1.00000
    249      -3.1400      1.00000
    250      -3.1186      1.00000
    251      -3.1135      1.00000
    252      -3.0918      1.00000
    253      -3.0545      1.00000
    254      -0.2960      0.00000
    255      -0.0168      0.00000
    256       0.0029      0.00000
    257       0.0181      0.00000
    258       0.0512      0.00000
    259       0.0702      0.00000
 spin component 2
 k-point     1 :       0.2300   -0.2300   -0.2500
  band No.  band energies     occupation
    247      -3.1394      1.00000
    248      -3.1285      1.00000
    249      -3.1109      1.00000
    250      -3.0843      1.00000
    251      -3.0541      0.99911
    252      -3.0268      0.88406
    253      -2.9931      0.11683
    254      -0.2289      0.00000
    255      -0.0080      0.00000
    256       0.0032      0.00000
    257       0.0258      0.00000
    258       0.0660      0.00000
```

This single point took 6 min of wall time on 16 CPU cores. Its potentials at the atoms were these, and are compared with those of the old charge's relaxed cell. Its atoms are Be 1 to 4, Cl 5 to 51 and Xe 52 to 72.

```
       1 -42.4747       2 -42.4696       3 -42.4724       4 -42.4699       5-100.6220
       6-100.6276       7-100.6100       8-100.6385       9-101.5794      10-101.4376
      11-100.9992      12-101.1951      13-101.5487      14-101.2021      15-101.3768
      16-101.2968      17-101.0679      18-101.1445      19-101.1598      20-101.5328
      21-101.6161      22-101.1823      23-101.1456      24-101.3572      25-101.5553
      26-101.2932      27-101.3136      28-100.6214      29-100.6246      30-100.6239
      31-100.6359      32-101.5858      33-101.4395      34-101.5019      35-100.5266
      36-101.1935      37-101.2602      38-101.2596      39-101.3799      40-101.2878
      41-101.1516      42-100.5371      43-101.1904      44-101.3814      45-101.2833
      46-101.1792      47-101.1376      48-101.3146      49-101.5194      50-101.2924
      51-101.3203      52   2.2906      53   2.4159      54   2.4269      55   2.1383
      56   2.1751      57   2.3170      58   2.4650      59   2.2855      60   2.2933
      61   2.5497      62   2.2656      63   2.3777      64   2.4835      65   2.3269
      66   2.1624      67   2.3382      68   2.4826      69   2.3452      70   2.4279
      71   2.5738      72   2.1718
```

Here p = 0.167, and C = 0.114 V with a scatter of 0.176 V, so the correction is 0.429 − 0.5386 × (−0.833)² + 0.5386 × (0.167)² − (0.167)(0.114) − (+1)(−0.020) = +0.071 eV. Charge 0 then relaxes by (−806.1322 + (0.071)) − (−806.3524 + (0.000)) = 0.29 eV. At these atoms the hole is spread widely enough to count as a band's, so the defect's own relaxation energy may be larger than this.

At charge −1, with the atoms of charge 0, VASP ended with these iterations and levels, in eV.

```
       N       E                     dE             d eps       ncg     rms          rms(c)
...
DAV:   2    -0.808018968390E+03    0.11692E+00   -0.88493E-01   864   0.199E+00    0.392E+00
DAV:   3    -0.807989665375E+03    0.29303E-01   -0.24991E-01   848   0.106E+00    0.146E+00
DAV:   4    -0.807993222086E+03   -0.35567E-02   -0.51445E-02   880   0.470E-01    0.509E-01
DAV:   5    -0.807992351663E+03    0.87042E-03   -0.83578E-03   960   0.210E-01    0.213E-01
DAV:   6    -0.807992015141E+03    0.33652E-03   -0.21663E-03   544   0.101E-01    0.779E-02
DAV:   7    -0.807991918287E+03    0.96854E-04   -0.10073E-03   336   0.901E-02
   1 F= -.80799192E+03 E0= -.80799192E+03  d E =-.445044E-20

  free  energy   TOTEN  =      -807.99191829 eV
  energy  without entropy=     -807.99191829  energy(sigma->0) =     -807.99191829

 k-point     1 :       0.2300   -0.2300   -0.2500
  band No.  band energies     occupation
    248      -2.6020      2.00000
    249      -2.4529      2.00000
    250      -2.3286      2.00000
    251      -2.1028      2.00000
    252      -1.3171      2.00000
    253      -0.7667      2.00000
    254      -0.2296      0.00000
    255      -0.1889      0.00000
    256      -0.1429      0.00000
    257      -0.1070      0.00000
    258      -0.0744      0.00000
    259      -0.0370      0.00000
```

This single point took 3 min of wall time on 16 CPU cores. Its potentials at the atoms were these, and are compared with those of the old charge's relaxed cell. Its atoms are Be 1 to 4, Cl 5 to 51 and Xe 52 to 72.

```
       1 -42.7096       2 -42.6975       3 -42.7068       4 -42.7069       5-100.7906
       6-100.9120       7-100.7662       8-100.9127       9-101.8169      10-101.6647
      11 -98.3258      12-101.4556      13 -99.3687      14-101.2711      15-101.6263
      16-101.5299      17-101.2316      18-100.5439      19-101.4163      20-100.8782
      21-100.9909      22-101.3827      23-101.3880      24-101.3217      25-101.3191
      26-101.5224      27-101.5640      28-100.8216      29-100.9073      30-100.7877
      31-100.9033      32-101.7890      33-101.6578      34-100.7514      35-100.6797
      36-101.4309      37-100.5464      38-101.2063      39-101.5853      40-101.5052
      41-101.2520      42 -98.2362      43-101.4566      44-100.9441      45-100.9497
      46-101.4059      47-101.3313      48-101.2120      49-101.3880      50-101.5047
      51-101.5582      52   2.6197      53   2.6004      54   2.3000      55   2.3543
      56   1.9010      57   2.4193      58   2.3161      59   2.0831      60   2.4492
      61   2.3642      62   1.9319      63   2.5378      64   2.3867      65   2.4489
      66   1.8727      67   2.3708      68   2.3056      69   2.1922      70   2.4706
      71   2.3848      72   1.9314
```

Here p = 0.000, and C = −0.030 V with a scatter of 0.098 V, so the correction is 0.000 − 0.5386 × (0.000)² + 0.5386 × (−1.000)² − (−1.000)(−0.030) − (−1)(0.000) = +0.509 eV. Charge −1 then relaxes by (−807.9919 + (0.509)) − (−808.7967 + (0.429)) = 0.88 eV.

The level is the difference of the two formation energies, 2.70 − (1.10) = 1.60 eV above the valence band. A carrier spread out at the other charge's atoms, so the marked energies may be only bounds, with no band shape.

| The carrier comes from or goes to the | Zero-phonon line (eV) | Absorption (eV) | Emission (eV) | Width at 300 K (eV) |
|---|---|---|---|---|
| conduction band | 4.18 − 1.60 = 2.58 | 2.58 + 0.29 = 2.87 ± 0.14 or more | 2.58 − 0.88 = 1.69 ± 0.10 |  |
| valence band | 1.60 | 1.60 + 0.88 = 2.48 ± 0.10 | 1.60 − 0.29 = 1.31 ± 0.14 or less |  |

## The Xe-on-Cl antisite (+1/0)

Among the native defects, the two relaxed states gave these values.

| State | E_defect − E_perfect (eV) | Far atoms' constant (V) | E_corr (eV) | E_f against the pure elements, at E_F = 0 (eV) |
|---|---|---|---|---|
| Xe-on-Cl antisite at +1 | −13.760 | 0.095 | 0.354 | 0.55 |
| Xe-on-Cl antisite at 0 | −16.479 | 0.000 | 0.000 | 1.10 |

At charge +1, with the atoms of charge 0, VASP ended with these iterations and levels, in eV.

```
       N       E                     dE             d eps       ncg     rms          rms(c)
DAV:   1    -0.803116591501E+03   -0.80312E+03   -0.31647E-02   640   0.373E-01    0.374E-01
DAV:   2    -0.803116600223E+03   -0.87213E-05   -0.20058E-03   312   0.290E-01    0.373E-01
DAV:   3    -0.803116431773E+03    0.16845E-03   -0.11883E-03   312   0.199E-01
   1 F= -.80311643E+03 E0= -.80310813E+03  d E =-.165952E-01

  free  energy   TOTEN  =      -803.11643177 eV
  energy  without entropy=     -803.09983653  energy(sigma->0) =     -803.10813415

 k-point     1 :       0.2300   -0.2300   -0.2500
  band No.  band energies     occupation
    247      -3.2060      2.00000
    248      -3.1808      2.00000
    249      -3.1698      1.99989
    250      -3.1614      1.99897
    251      -3.1564      1.99654
    252      -3.1264      1.57891
    253      -3.1038      0.42569
    254      -0.1221      0.00000
    255      -0.0742      0.00000
    256      -0.0238      0.00000
    257       0.0121      0.00000
    258       0.0481      0.00000
```

This single point took 48 min of wall time on 16 CPU cores. Its potentials at the atoms were these, and are compared with those of the old charge's relaxed cell. Its atoms are Be 1 to 4, Cl 5 to 51 and Xe 52 to 72.

```
       1 -42.3448       2 -42.3381       3 -42.3255       4 -42.3195       5-100.5050
       6-100.5207       7-100.4656       8-100.5379       9-101.5754      10-101.3913
      11-101.1816      12-101.3061      13-102.4170      14-101.3378      15-101.4946
      16-101.3773      17-101.3037      18-101.6485      19-101.2697      20-101.7288
      21-101.7064      22-101.3631      23-101.3267      24-101.4136      25-101.7031
      26-101.3678      27-101.3746      28-100.4601      29-100.5138      30-100.4645
      31-100.5141      32-101.5925      33-101.4127      34-101.6651      35-101.4619
      36-101.3054      37-101.8454      38-101.3206      39-101.4697      40-101.3540
      41-101.3060      42-100.8499      43-101.2799      44-101.3219      45-101.2666
      46-101.3780      47-101.2760      48-101.4924      49-101.5881      50-101.3429
      51-101.3561      52   2.3502      53   2.4022      54   2.4750      55   2.2061
      56   2.2704      57   2.3443      58   2.6052      59   2.2973      60   2.3873
      61   2.6415      62   2.2171      63   2.4577      64   2.6284      65   2.2988
      66   2.2121      67   2.3629      68   2.6296      69   2.3589      70   2.4874
      71   2.6632      72   2.2050
```

Here p = 0.000, and C = 0.242 V with a scatter of 0.138 V, so the correction is 0.000 − 0.5386 × (0.000)² + 0.5386 × (1.000)² − (1.000)(0.242) − (+1)(0.000) = +0.297 eV. Charge +1 then relaxes by (−803.1081 + (0.297)) − (−803.6329 + (0.354)) = 0.47 eV. At these atoms the hole is spread widely enough to count as a band's, so the defect's own relaxation energy may be larger than this.

At charge 0, with the atoms of charge +1, VASP ended with these iterations and levels, in eV.

```
       N       E                     dE             d eps       ncg     rms          rms(c)
DAV:   1    -0.804690963181E+03   -0.80469E+03   -0.38988E-03   752   0.166E-01    0.251E-01
DAV:   2    -0.804691019079E+03   -0.55898E-04   -0.67550E-04   656   0.163E-01    0.290E-01
DAV:   3    -0.804691040710E+03   -0.21631E-04   -0.34397E-04   656   0.102E-01
   1 F= -.80469104E+03 E0= -.80469102E+03  d E =-.409897E-04  mag=     1.0000

  free  energy   TOTEN  =      -804.69104071 eV
  energy  without entropy=     -804.69099972  energy(sigma->0) =     -804.69102022

 spin component 1
 k-point     1 :       0.2300   -0.2300   -0.2500
  band No.  band energies     occupation
    248      -3.0448      1.00000
    249      -3.0347      1.00000
    250      -2.9936      1.00000
    251      -2.9825      1.00000
    252      -2.8173      1.00000
    253      -0.3956      0.99960
    254      -0.3007      0.00040
    255      -0.1391      0.00000
    256      -0.0260      0.00000
    257       0.0009      0.00000
    258       0.0128      0.00000
    259       0.0347      0.00000
 spin component 2
 k-point     1 :       0.2300   -0.2300   -0.2500
  band No.  band energies     occupation
    247      -3.1267      1.00000
    248      -3.0441      1.00000
    249      -3.0334      1.00000
    250      -2.9858      1.00000
    251      -2.9144      1.00000
    252      -2.6820      1.00000
    253      -0.1211      0.00000
    254      -0.0260      0.00000
    255      -0.0084      0.00000
    256       0.0248      0.00000
    257       0.0374      0.00000
    258       0.0583      0.00000
```

This single point took 28 min of wall time on 16 CPU cores. Its potentials at the atoms were these, and are compared with those of the old charge's relaxed cell. Its atoms are Be 1 to 4, Cl 5 to 51 and Xe 52 to 72.

```
       1 -42.4456       2 -42.4371       3 -42.4358       4 -42.4247       5-100.5614
       6-100.6287       7-100.5472       8-100.6306       9-101.5567      10-101.3387
      11-101.2083      12-101.2738      13-101.0434      14-101.7167      15-101.5302
      16-101.3709      17-101.2330      18-101.6071      19-101.2945      20-101.0745
      21-101.0348      22-101.1813      23-101.0870      24-101.2502      25-101.3579
      26-101.2972      27-101.3380      28-100.5478      29-100.6240      30-100.5462
      31-100.6048      32-101.6451      33-101.4188      34-101.4079      35-101.3109
      36-101.3094      37 -99.5628      38-101.2169      39-101.4689      40-101.3181
      41-101.3752      42-101.0134      43-101.2651      44-101.1329      45-101.1596
      46-101.1323      47-101.1387      48-101.2781      49-101.4096      50-101.2863
      51-101.3180      52   1.8714      53   2.4462      54   2.4596      55   2.4069
      56   2.2359      57   2.3440      58   2.5124      59   2.2758      60   2.4341
      61   2.4673      62   2.1380      63   2.4509      64   2.4775      65   2.0270
      66   2.1993      67   2.4049      68   2.4937      69   2.3237      70   2.3712
      71   2.5201      72   2.0169
```

Here p = −0.167, and C = −0.063 V with a scatter of 0.146 V, so the correction is 0.354 − 0.5386 × (0.833)² + 0.5386 × (−0.167)² − (−0.167)(−0.063) − (−1)(0.095) = +0.080 eV. Charge 0 then relaxes by (−804.6910 + (0.080)) − (−806.3524 + (0.000)) = 1.74 eV. At these atoms the electron is spread widely enough to count as a band's, so the defect's own relaxation energy may be larger than this.

The level is the difference of the two formation energies, 1.10 − (0.55) = 0.54 eV above the valence band. No band shape: the two structures differ by up to 1.4 Å, by a rebuilding or a change of site, so absorption and emission needn't belong to one cycle. A carrier spread out at the other charge's atoms, so the marked energies may be only bounds, with no band shape.

| The carrier comes from or goes to the | Zero-phonon line (eV) | Absorption (eV) | Emission (eV) | Width at 300 K (eV) |
|---|---|---|---|---|
| conduction band | 4.18 − 0.54 = 3.63 | 3.63 + 0.47 = 4.10 ± 0.14 or more | 3.63 − 1.74 = 1.89 ± 0.12 or less |  |
| valence band | 0.54 | 0.54 + 1.74 = 2.28 ± 0.12 or more | 0.54 − 0.47 = 0.07 ± 0.14 or less |  |

## Limits

Only two points fix each parabola, so a large change of structure is described roughly. No transition's strength was calculated, nor the rate at which it would pass without light, so these are where bands would lie and not how bright they would be. An absorption above the gap would be hidden by the crystal's own. The error bars leave out the cell's size and the functional. The Xe vacancy (−1/−2) and Xe vacancy (0/−1) are left out, as the orbital that would be filled or emptied is centred far from the defect.
